# Thermal conductivity of the lattice: PoGeO3, polymorph S49

The DFT runs are in VASP (r²SCAN+rVV10).

The nominal charges in PoGeO3 are Po +2, Ge +4 and O -2.

Thermal conductivity of the lattice of polymorph S49, from three-phonon and isotope scattering in PET-MAD (phono3py, relaxation times, with the terms between branches)
| T (K) | Mean over directions (W/(m K)) | Share from coherence between branches |
| --- | --- | --- |
| 100 | 2.87 | 4% |
| 200 | 1.62 | 19% |
| 300 | 1.32 | 34% |
| 600 | 1.04 | 59% |
| 900 | 0.953 | 70% |

At 300 K, in W/(m K)
| Mean | Error bar | Along a | Along b | Along c | Mean with 30 nm grains |
| --- | --- | --- | --- | --- | --- |
| 1.3 | ±0.6 | 1.54 | 1.33 | 1.16 | 1.04 |

Sources of the error bar of S49, added in quadrature
| Source | Arithmetic | Change (W/(m K)) |
| --- | --- | --- |
| Mesh, carried on to an endless one | (1.316 − 1.113)/(∛(120/48) − 1) | 0.568 |
| Range of the constants | 1.141 − 1.113 | 0.028 |
| The potential against DFT, in the particle part | 0.866 × (0.96²/0.96^3.5 − 1) | 0.055 |
| The potential against DFT, in the coherence | 0.450 × (1/√0.96 − 1) | 0.009 |

Diffusivity κ/C and effusivity √(κC) of S49, from the mean conductivity and the harmonic heat capacity
| T (K) | κ (W/(m K)) | C (MJ/(m³ K)) | Diffusivity (mm²/s) | Effusivity (W √s/(m² K)) |
| --- | --- | --- | --- | --- |
| 100 | 2.87 | 1.04 | 2.76 | 1730 |
| 300 | 1.32 | 2.19 | 0.600 | 1700 |
| 600 | 1.04 | 2.61 | 0.400 | 1650 |

The modes of S49 at 300 K, with medians weighted by the heat carried as particles
| Median frequency (THz) | Speed (km/s) | Lifetime (ps) | Mean free path (nm) |
| --- | --- | --- | --- |
| 1.2 | 1.72 | 8.9 | 14 |

Anharmonicity of S49
| T (K) | Width ÷ frequency, capped at 100%, mean by heat capacity | Heat capacity in overdamped modes | Anharmonic share of the rms force |
| --- | --- | --- | --- |
| 100 | 0.6% | 0.0% | 19% |
| 300 | 2.5% | 0.0% | 26% |
| 600 | 5.1% | 0.0% | 33% |

The potential's forces over r²SCAN+rVV10's, in a shaken cell of S49
| Part | Ratio | Rms miss |
| --- | --- | --- |
| Harmonic | 0.96 | 8% |
| Anharmonic | 0.96 | 9% |

Limits and warnings
The bar is the mean's alone, and covers the mesh and the range of the third-order constants, and the potential's difference from DFT. It doesn't cover the harmonic supercell's size, four-phonon scattering, the shift of frequencies with temperature or defects, which may matter more.
In S49 a coarser mesh changes the value at 300 K by −15%, so it isn't converged to better than that.
For these phonons DFT's structure of S49 was relaxed afresh in PET-MAD, which changed it by 1.7% in volume and up to 0.55 Å in an atom's place. The phonons are those of the result, which can differ from the search's structure too.
No separate long-range electric term is added to the phonons, so the splitting of longitudinal from transverse optical modes is missing at Γ and rough near it.
The values are for a perfect crystal, and assume that the phase survives at each temperature.

Potential
The potential here is PET-MAD (pet-mad-s v1.6.0), an open one that learned r²SCAN and covers these elements. It has no spin–orbit coupling, and no bar covers that. Po is given a mass of 208.98, and the heat and damage of radioactive decay are left out.

Wall time and hardware
The test of anharmonicity, the third-order constants and phono3py's three runs, in PET-MAD, for S49 (40 atoms in the cell): 8,379 s on 60 CPU cores, of which the potential used 20.
Three self-consistent points with forces in r²SCAN+rVV10 (VASP, without symmetry), for S49 (40 atoms in the cell): 34 min on 16 CPU cores.


The mesh misses the longest sound waves, which its part of the bar doesn't cover. In other structures that left the conductivity
  too low as a rule, most of all when cold.